# Phonons of S40 in DFT: Sr2HSN

Calculated with VASP (r²SCAN+rVV10) and phonopy.

## The displacements

| Run | Atom | Displacement (Å) | Energy above the undisplaced cell (meV) | Restoring force over displacement (eV/Å²) | Electronic steps |
| --- | --- | --- | --- | --- | --- |
| 1 | H 1 | 0.0152 −0.0067 −0.0111 | 3.13 | 15.526 | 10 |
| 2 | H 1 | 0.0000 0.0200 0.0000 | 0.33 | 1.673 | 10 |
| 3 | H 1 | 0.0163 0.0060 0.0099 | 6.17 | 28.808 | 9 |
| 4 | N 19 | 0.0152 −0.0067 −0.0111 | 3.54 | 17.378 | 10 |
| 5 | N 19 | 0.0000 0.0200 0.0000 | 0.73 | 3.815 | 10 |
| 6 | N 19 | 0.0163 0.0060 0.0099 | 6.59 | 32.058 | 10 |
| 7 | S 37 | 0.0152 −0.0067 −0.0111 | 1.10 | 5.426 | 10 |
| 8 | S 37 | 0.0000 0.0200 0.0000 | 1.10 | 5.409 | 9 |
| 9 | S 37 | 0.0163 0.0060 0.0099 | 1.46 | 5.638 | 10 |
| 10 | Sr 55 | 0.0152 −0.0067 −0.0111 | 1.17 | 5.709 | 9 |
| 11 | Sr 55 | 0.0000 0.0200 0.0000 | 1.06 | 5.377 | 9 |
| 12 | Sr 55 | 0.0163 0.0060 0.0099 | 1.13 | 5.653 | 9 |
| 13 | Sr 64 | 0.0152 −0.0067 −0.0111 | 1.28 | 6.238 | 10 |
| 14 | Sr 64 | 0.0000 0.0200 0.0000 | 1.23 | 6.401 | 9 |
| 15 | Sr 64 | 0.0163 0.0060 0.0099 | 1.06 | 5.915 | 9 |
| 16 | H 1 | −0.0152 0.0067 0.0111 | 3.14 | 15.854 | 9 |
| 17 | H 1 | 0.0000 −0.0200 0.0000 | 0.33 | 1.673 | 10 |
| 18 | H 1 | −0.0163 −0.0060 −0.0099 | 6.00 | 32.085 | 10 |
| 19 | N 19 | −0.0152 0.0067 0.0111 | 3.46 | 17.657 | 10 |
| 20 | N 19 | 0.0000 −0.0200 0.0000 | 0.79 | 3.821 | 10 |
| 21 | N 19 | −0.0163 −0.0060 −0.0099 | 6.88 | 35.335 | 10 |
| 22 | S 37 | −0.0152 0.0067 0.0111 | 1.07 | 5.450 | 9 |
| 23 | S 37 | 0.0000 −0.0200 0.0000 | 1.07 | 5.399 | 10 |
| 24 | S 37 | −0.0163 −0.0060 −0.0099 | 0.80 | 5.678 | 9 |
| 25 | Sr 55 | −0.0152 0.0067 0.0111 | 1.09 | 5.618 | 10 |
| 26 | Sr 55 | 0.0000 −0.0200 0.0000 | 1.09 | 5.381 | 10 |
| 27 | Sr 55 | −0.0163 −0.0060 −0.0099 | 1.12 | 5.643 | 10 |
| 28 | Sr 64 | −0.0152 0.0067 0.0111 | 1.20 | 6.191 | 9 |
| 29 | Sr 64 | 0.0000 −0.0200 0.0000 | 1.33 | 6.401 | 10 |
| 30 | Sr 64 | −0.0163 −0.0060 −0.0099 | 1.31 | 5.957 | 10 |

## The run that the report quotes

```
DAV:   4    -0.120246186511E+04    0.25661E-01   -0.23479E-01   984   0.115E+00    0.674E+00
DAV:   5    -0.120246171074E+04    0.15437E-03   -0.12798E-02   896   0.283E-01    0.102E+00
DAV:   6    -0.120246130124E+04    0.40950E-03   -0.62423E-03  1104   0.138E-01    0.476E-01
DAV:   7    -0.120246126013E+04    0.41110E-04   -0.34958E-04   936   0.436E-02    0.795E-02
DAV:   8    -0.120246125071E+04    0.94171E-05   -0.20762E-04   928   0.271E-02    0.492E-02
DAV:   9    -0.120246124738E+04    0.33348E-05   -0.18550E-05   752   0.117E-02    0.295E-02
DAV:  10    -0.120246124579E+04    0.15875E-05   -0.31403E-06   520   0.469E-03
   1 F= -.12024612E+04 E0= -.12024612E+04  d E =-.183417E-19
```

```
  FREE ENERGIE OF THE ION-ELECTRON SYSTEM (eV)
  ---------------------------------------------------
  free  energy   TOTEN  =     -1202.46124579 eV

  energy  without entropy=    -1202.46124579  energy(sigma->0) =    -1202.46124579
 POSITION                                       TOTAL-FORCE (eV/Angst)
 -----------------------------------------------------------------------------------
      9.31482     13.34130      5.37942        -0.010040     -0.000453     -0.012351
      9.31482      9.23628      5.37942        -0.010357     -0.000073     -0.012890
      9.31482      5.13127      5.37942        -0.009965      0.000282     -0.011795
     11.82428      9.23628     -1.38926        -0.010214     -0.000047     -0.013247
     11.82428      5.13127     -1.38926        -0.009355      0.000621     -0.013806
     11.82428      1.02625     -1.38926        -0.009078     -0.000814     -0.013880
      5.01320      9.23628     -1.39377        -0.010607      0.000148     -0.013247
      5.01320      5.13127     -1.39377        -0.010570     -0.000442     -0.013214
      5.01320      1.02625     -1.39377        -0.010755     -0.000009     -0.013181
      8.60898      3.07876      1.40278        -0.669150      0.001386     -0.141376
      8.60898     11.28879      1.40278         0.011156      0.001417      0.013117
      8.60898      7.18378      1.40278         0.011082     -0.000554      0.013233
     11.11844     -1.02625     -5.36589         0.009928      0.000275      0.013371
     11.11844      7.18378     -5.36589         0.009755     -0.000096      0.013474
     11.11844      3.07876     -5.36589         0.010122      0.000118      0.013335
     15.42006      3.07876      1.40729         0.010027     -0.000039      0.012628
     15.42006     11.28879      1.40729         0.010111     -0.000144      0.012697
     15.42006      7.18378      1.40729         0.010013      0.000517      0.012520
      9.59969      3.07275      1.62279         0.742827      0.019995      0.185194
      9.61598     11.28879      1.63272        -0.001225     -0.003468      0.001316
      9.61598      7.18378      1.63272        -0.001943     -0.001422      0.001230
      2.80489      3.07876      1.62821        -0.005508      0.001504     -0.002341
      2.80489     11.28879      1.62821        -0.005697      0.001260     -0.002475
      2.80489      7.18378      1.62821        -0.004712      0.002046     -0.002295
     16.42707      3.07876      1.63723        -0.005548      0.001312     -0.002172
     16.42707     11.28879      1.63723        -0.004877      0.002242     -0.002182
     16.42707      7.18378      1.63723        -0.005592      0.000641     -0.002170
     17.62837      9.23628     -1.61469         0.006233     -0.000970      0.002221
     17.62837      5.13127     -1.61469         0.004506     -0.002364      0.001765
     17.62837      1.02625     -1.61469         0.007484     -0.001961     -0.000954
     10.81728      9.23628     -1.61920         0.004511     -0.002350      0.002506
     10.81728      5.13127     -1.61920         0.007466     -0.001349      0.003546
     10.81728      1.02625     -1.61920         0.009341     -0.002105     -0.000156
      4.00620      9.23628     -1.62371         0.002680     -0.001401      0.000600
      4.00620      5.13127     -1.62371         0.002802     -0.000775      0.000792
      4.00620      1.02625     -1.62371         0.002175     -0.002096      0.000161
      6.27544     13.34130      1.73596        -0.019564     -0.003608     -0.012736
      6.27544      9.23628      1.73596        -0.011749     -0.001496     -0.013566
      6.27544      5.13127      1.73596        -0.013397      0.001521     -0.012984
      8.78490      9.23628     -5.03272        -0.011658     -0.000915     -0.015762
      8.78490      5.13127     -5.03272        -0.011312      0.000214     -0.015677
      8.78490      1.02625     -5.03272        -0.011574     -0.000876     -0.015770
     13.08652     13.34130      1.74046        -0.015068      0.002738     -0.013691
     13.08652      9.23628      1.74046        -0.011496     -0.001130     -0.013614
     13.08652      5.13127      1.74046        -0.017973     -0.003577     -0.013213
     11.64836      3.07876      5.04624         0.007582      0.001786      0.007211
     11.64836     11.28879      5.04624         0.010765      0.001711      0.012600
     11.64836      7.18378      5.04624         0.009493     -0.003287      0.010537
     14.15782     -1.02625     -1.72244         0.011525      0.000972      0.015785
     14.15782      7.18378     -1.72244         0.011396     -0.000096      0.015591
     14.15782      3.07876     -1.72244         0.009696      0.001042      0.016741
      7.34674     -1.02625     -1.72694         0.008689     -0.003735      0.010457
      7.34674      7.18378     -1.72694         0.010510      0.002060      0.012626
      7.34674      3.07876     -1.72694         0.006274      0.002280      0.007390
     10.50275     13.34130      3.17975        -0.012778      0.001731     -0.009544
     10.50275      9.23628      3.17975        -0.001841      0.002421     -0.000234
     10.50275      5.13127      3.17975        -0.010043     -0.004085     -0.006341
     13.01221      9.23628     -3.58892         0.000906      0.000990     -0.000179
     13.01221      5.13127     -3.58892        -0.000849      0.001053      0.000477
     13.01221      1.02625     -3.58892        -0.001118      0.000078      0.000774
      6.20113      9.23628     -3.59343         0.000187      0.001052      0.002528
      6.20113      5.13127     -3.59343         0.000154     -0.000645      0.002888
      6.20113      1.02625     -3.59343         0.001059      0.001758      0.003377
     15.49674      9.23628     -0.05799         0.003168      0.002527      0.005576
     15.49674      5.13127     -0.05799         0.004854      0.003131      0.005054
     15.49674      1.02625     -0.05799         0.003536      0.001823      0.005642
      8.68565      9.23628     -0.06250         0.002408      0.004269      0.005311
      8.68565      5.13127     -0.06250        -0.001972     -0.006497      0.003152
      8.68565      1.02625     -0.06250         0.000344      0.010303      0.009415
      1.87457      9.23628     -0.06700         0.004480      0.001305      0.007845
      1.87457      5.13127     -0.06700         0.004181      0.002724      0.007337
      1.87457      1.02625     -0.06700         0.005288      0.003446      0.008292
      7.42105      3.07876      3.60244        -0.000799     -0.005484     -0.009994
      7.42105     11.28879      3.60244         0.000451      0.001000     -0.003320
      7.42105      7.18378      3.60244        -0.000649     -0.000348     -0.002169
      9.93051     -1.02625     -3.16623         0.000380      0.000237      0.000598
      9.93051      7.18378     -3.16623         0.000470     -0.000711     -0.000348
      9.93051      3.07876     -3.16623        -0.001099     -0.001732      0.002149
     14.23214      3.07876      3.60695         0.004698     -0.001077      0.000513
     14.23214     11.28879      3.60695         0.002334     -0.001723      0.000034
     14.23214      7.18378      3.60695         0.003592      0.000667      0.000328
     11.74761      3.07876      0.07602        -0.026995     -0.006692     -0.003893
     11.74761     11.28879      0.07602        -0.005570     -0.002556     -0.007657
     11.74761      7.18378      0.07602        -0.003565     -0.000432     -0.008521
      4.93652      3.07876      0.07151        -0.000426     -0.003432     -0.005655
      4.93652     11.28879      0.07151        -0.000705     -0.000956     -0.005146
      4.93652      7.18378      0.07151        -0.002139     -0.003122     -0.005690
     18.55869      3.07876      0.08053        -0.003295     -0.001746     -0.004823
     18.55869     11.28879      0.08053        -0.004422     -0.003203     -0.004245
     18.55869      7.18378      0.08053        -0.003389     -0.002512     -0.005430
 -----------------------------------------------------------------------------------
    total drift:                                0.000130     -0.000266      0.000413
```

## Frequencies at the wave vectors that the supercell holds, in THz

(−0.333, 0.000, 0.333): 1.81 2.40 2.63 2.85 3.06 3.22 3.80 3.88 4.00 4.37 4.49 4.69 5.82 6.14 6.22 6.35 6.56 6.67 7.02 7.57 8.31 8.73 9.46 9.97 20.30 20.40 23.25 23.42 97.87 97.91

(0.000, 0.333, 0.333): 1.85 2.18 2.44 2.51 2.65 2.65 3.29 3.39 3.92 4.01 4.36 4.60 5.69 5.78 5.97 6.19 6.37 6.41 6.79 6.97 8.64 9.28 9.82 10.68 19.93 19.99 23.40 23.54 97.91 97.97

(0.333, −0.333, 0.333): 2.08 2.41 2.47 2.68 3.00 3.23 3.36 3.55 4.18 4.34 4.67 5.03 5.96 6.07 6.23 6.30 6.42 6.69 6.75 7.29 8.28 8.63 9.46 10.15 20.48 20.55 23.33 23.51 97.91 97.94

(0.333, 0.333, 0.000): 2.10 2.33 2.53 2.95 3.03 3.35 3.66 3.77 4.09 4.19 4.51 4.70 5.97 6.19 6.24 6.44 6.56 6.60 6.69 7.92 8.48 8.75 9.19 9.78 20.42 20.67 23.23 23.42 97.92 97.95

Further known sources of error: the phonons' missing dipole–dipole term.
